# Charges and bonding: K6Rb6Tl6Hg7Au7F32, polymorph S36

Calculated with VASP (r²SCAN+rVV10 and r²SCAN).

The nominal charges in K6Rb6Tl6Hg7Au7F32 are K +1, Rb +1, Tl +1, Hg +1, Au +1 and F -1.

Charges and bonding of K6Rb6Tl6Hg7Au7F32 in polymorph S36
Structure: S36 (P1), 64 atoms
Method: Bader basins of the density in r²SCAN with rVV10, by critic2

Bader charges (e) and basin volumes (Å³), as each element's mean (± is the change with lighter settings, and at least 0.01)
Rb: +0.90 ± 0.01, nominal charge +1, volume 26.1
K: +0.89 ± 0.01, nominal charge +1, volume 19.8, sites from +0.88 to +0.90
Tl: +1.34 ± 0.01, nominal charge +1, volume 20.5, sites from +0.85 to +1.88
Hg: +0.77 ± 0.01, nominal charge +1, volume 20.9, sites from +0.68 to +0.86
Au: 0.00 ± 0.01, nominal charge +1, volume 21.1, sites from -0.10 to +0.27
F: -0.75 ± 0.01, nominal charge -1, volume 16.1, sites from -0.79 to -0.72
Nominal charges are assumed with the formula, for every polymorph alike, and need not be this structure's oxidation states

Hirshfeld charges (e), as each element's mean
Rb +0.32, K +0.27, Tl +0.47, Hg +0.40, Au +0.07, F -0.30

Least density on the line between neighbours (e/Å³), as a mean, with their mean distance and the ELF there
Tl–F: 0.46 at 2.24 Å, ELF 0.15
Hg–F: 0.44 at 2.26 Å, ELF 0.12
Au–F: 0.37 at 2.33 Å, ELF 0.11
Hg–Au: 0.32 at 2.84 Å, ELF 0.22
Au–Au: 0.31 at 2.85 Å, ELF 0.21
Hg–Hg: 0.30 at 2.85 Å, ELF 0.23
Tl–Au: 0.30 at 2.91 Å, ELF 0.23
K–F: 0.11 at 2.71 Å, ELF 0.03

Range of the smooth density's electrostatic energy at the nuclei, among each element's sites (eV; not core levels: no exchange, correlation or one-centre terms)
Rb 0.49, K 0.47, Tl 0.98, Hg 0.33, Au 0.82, F 1.19

Wall time and hardware
Rough PBE steps, only to start the orbitals (for the charges), in VASP at 600 eV, 64 atoms of S36 (P1), 16 k-points, 408 bands: 5038 s on 16 CPU cores (AMD EPYC)
r²SCAN+rVV10, self-consistent (for the charges), in VASP at 600 eV, 64 atoms of S36 (P1), 16 k-points, 408 bands: 4773 s on 16 CPU cores (AMD EPYC)
r²SCAN+rVV10, ELF of converged orbitals (for the charges), in VASP at 600 eV, 64 atoms of S36 (P1), 16 k-points, 408 bands: 54 s on 16 CPU cores (AMD EPYC)
Rough PBE steps, only to start the orbitals (for the charges' error bars), in VASP at 500 eV, 64 atoms of S36 (P1), 12 k-points, 406 bands: 4823 s on 16 CPU cores (Intel(R) Xeon(R) Processor @ 2.80GHz)
r²SCAN, self-consistent (for the charges' error bars), in VASP at 500 eV, 64 atoms of S36 (P1), 12 k-points, 406 bands: 4334 s on 16 CPU cores (Intel(R) Xeon(R) Processor @ 2.80GHz)
Bader basins in critic2, 64 atoms of S36 (P1), grid 100×160×240: 18.8 s with 16 CPU threads (AMD EPYC)
Hirshfeld charges in critic2, 64 atoms of S36 (P1), grid 100×160×240: 39.5 s with 16 CPU threads (AMD EPYC)
